# Searches of neighbouring compositions: K2NaCa6Ta6Tl2CuO24

DFT here is VASP in r²SCAN+rVV10. “The potential” is a learned interatomic potential.

K2NaCa4Ta3TlCuO14, as DFT relaxed it:
P1; a 5.717, b 5.792, c 13.357, α 82.0, β 87.7, γ 61.2
K 0.996 0.564 0.343
K 0.051 0.365 0.879
Na 0.375 0.654 0.982
Ca 0.713 0.003 0.011
Ca 0.335 0.864 0.435
Ca 0.364 0.748 0.750
Ca 0.017 0.474 0.600
Ta 0.681 0.153 0.562
Ta 0.316 0.916 0.180
Ta 0.701 0.069 0.787
Tl 0.655 0.207 0.279
Cu 0.980 0.454 0.107
O 0.505 0.925 0.866
O 0.953 0.120 0.679
O 0.069 0.858 0.119
O 0.334 0.219 0.094
O 0.111 0.133 0.282
O 0.952 0.875 0.496
O 0.629 0.690 0.102
O 0.423 0.363 0.679
O 0.593 0.352 0.869
O 0.701 0.458 0.503
O 0.485 0.649 0.296
O 0.368 0.203 0.496
O 0.702 0.841 0.677
O 0.019 0.845 0.868
K has 5 or 6 O at 2.50–3.16 Å; Na has 5 O at 2.30–2.48 Å; Ca has 5 or 6 O at 2.26–2.51 Å; Ta has 5 or 6 O at 1.84–2.17 Å, not counting any longer bonds; Tl has 2 O at 2.30–2.43 Å; Cu has 2 O at 1.80–1.83 Å.

The relaxation of K2NaCa4Ta3TlCuO14 on the coarser k-mesh, printed by the script:
step   energy/eV  volume/Å³  force/(eV/Å)  pressure/GPa  cycles
   1  -433.58088    386.682        0.3475        -0.114      18
   2  -433.57496     378.99         0.337         1.398      14
   3  -433.60262    383.338        0.0566         0.014      14
   4  -433.60291    383.589        0.0252         0.123      13

VASP's OSZICAR for K2NaCa4Ta3TlCuO14, on the final 5×5×2 k-mesh:
       N       E                     dE             d eps       ncg     rms          rms(c)
DAV:   1    -0.433849521372E+03   -0.43385E+03   -0.79468E+00  9640   0.203E+01    0.635E+01
DAV:   2    -0.433699874176E+03    0.14965E+00   -0.40288E+00 10072   0.250E+01    0.404E+01
DAV:   3    -0.434664742960E+03   -0.96487E+00   -0.87473E+00  9320   0.195E+01    0.160E+01
DAV:   4    -0.433586313182E+03    0.10784E+01   -0.25626E+00  8736   0.233E+01    0.205E+00
DAV:   5    -0.433594487441E+03   -0.81743E-02   -0.79817E-01 11160   0.545E+00    0.288E+00
DAV:   6    -0.433599222050E+03   -0.47346E-02   -0.11931E-01 11184   0.174E+00    0.325E+00
DAV:   7    -0.433601062907E+03   -0.18409E-02   -0.18125E-02 12992   0.686E-01    0.562E+00
DAV:   8    -0.433599701461E+03    0.13614E-02   -0.92107E-03 11376   0.715E-01    0.812E-01
DAV:   9    -0.433599450881E+03    0.25058E-03   -0.45049E-03 12664   0.335E-01    0.115E+00
DAV:  10    -0.433599452084E+03   -0.12032E-05   -0.39288E-04 10824   0.102E-01    0.117E+00
DAV:  11    -0.433599301003E+03    0.15108E-03   -0.22235E-04 11016   0.869E-02    0.932E-01
DAV:  12    -0.433599233046E+03    0.67957E-04   -0.56396E-04 11648   0.112E-01    0.275E-01
DAV:  13    -0.433599226175E+03    0.68707E-05   -0.81378E-05  9672   0.507E-02    0.138E-01
DAV:  14    -0.433599223175E+03    0.30005E-05   -0.86464E-06  6560   0.272E-02
   1 F= -.43359922E+03 E0= -.43359922E+03  d E =-.490172E-20

Na3Ca2TaO6, as DFT relaxed it:
Fddd (origin choice 1); a 6.539, b 9.404, c 19.522, α 90.0, β 90.0, γ 90.0
Na 8a 0.000 0.000 0.000
Na 16g 0.250 0.750 0.587
Ca 16g 0.250 0.250 0.581
Ta 8b 0.250 0.250 0.750
O 16f 0.500 0.786 0.000
O 32h 0.717 0.997 0.926
Na has 6 O at 2.35–2.69 Å; Ca has 6 O at 2.29–2.34 Å; Ta has 6 O at 2.01–2.02 Å.

The relaxation of Na3Ca2TaO6 on the coarser k-mesh, printed by the script:
step   energy/eV  volume/Å³  force/(eV/Å)  pressure/GPa  cycles
   1  -304.90801    303.871        0.0672         -1.07       8
   2  -304.92497    300.108        0.0036         -0.01      14

VASP's OSZICAR for Na3Ca2TaO6, on the final 5×5×3 k-mesh:
       N       E                     dE             d eps       ncg     rms          rms(c)
DAV:   1    -0.305009566675E+03   -0.30501E+03   -0.49244E+00  7128   0.126E+01    0.572E+01
DAV:   2    -0.304923985498E+03    0.85581E-01   -0.51146E-01  9328   0.552E+00    0.391E+01
DAV:   3    -0.304937662334E+03   -0.13677E-01   -0.19339E-01  9640   0.240E+00    0.457E+00
DAV:   4    -0.304925672225E+03    0.11990E-01   -0.71723E-02  9016   0.166E+00    0.138E+00
DAV:   5    -0.304925534799E+03    0.13743E-03   -0.57322E-03  9864   0.479E-01    0.207E-01
DAV:   6    -0.304925561224E+03   -0.26425E-04   -0.66910E-04  9632   0.164E-01    0.751E-02
DAV:   7    -0.304925583374E+03   -0.22150E-04   -0.79805E-05  8160   0.561E-02    0.316E-02
DAV:   8    -0.304925591833E+03   -0.84596E-05   -0.12423E-05  5128   0.294E-02    0.123E-02
DAV:   9    -0.304925592280E+03   -0.44660E-06   -0.49730E-06  4608   0.183E-02
   1 F= -.30492559E+03 E0= -.30492559E+03  d E =-.848577E-44

KCuO, as DFT relaxed it:
I4/mmm; a 9.177, b 9.177, c 5.444, α 90.0, β 90.0, γ 90.0
K 8i 0.000 0.690 0.000
Cu 8h 0.640 0.640 0.000
O 8j 0.220 0.500 0.000
K has 4 O at 2.67–2.74 Å; Cu has 2 O at 1.82 Å.

The relaxation of KCuO on the coarser k-mesh, printed by the script:
step   energy/eV  volume/Å³  force/(eV/Å)  pressure/GPa  cycles
   1  -111.05154    234.859        0.0709        -0.861       9
   2  -111.06808    230.193        0.0694        -0.206      21
   3  -111.06998    228.602         0.007          0.09      17
   4  -111.07031    229.234        0.0049        -0.004      15

VASP's OSZICAR for KCuO, on the final 5×4×4 k-mesh:
       N       E                     dE             d eps       ncg     rms          rms(c)
DAV:   1    -0.111376329179E+03   -0.11138E+03   -0.38269E+00  3854   0.209E+01    0.884E+00
DAV:   2    -0.111255348843E+03    0.12098E+00   -0.43562E+00  4448   0.288E+01    0.533E+00
DAV:   3    -0.111063643899E+03    0.19170E+00   -0.84116E-01  4126   0.135E+01    0.831E-01
DAV:   4    -0.111069224626E+03   -0.55807E-02   -0.52968E-02  5512   0.189E+00    0.530E-01
DAV:   5    -0.111070278377E+03   -0.10538E-02   -0.81556E-03  5968   0.620E-01    0.448E-01
DAV:   6    -0.111070466152E+03   -0.18778E-03   -0.76548E-04  6224   0.207E-01    0.286E-01
DAV:   7    -0.111070649701E+03   -0.18355E-03   -0.23448E-04  4728   0.108E-01    0.108E-01
DAV:   8    -0.111070605925E+03    0.43775E-04   -0.10934E-04  5672   0.117E-01    0.393E-02
DAV:   9    -0.111070604225E+03    0.17008E-05   -0.23945E-05  4704   0.353E-02
   1 F= -.11107060E+03 E0= -.11107060E+03  d E =-.898016E-33

The lowest states of the two searches for KNaCa4Ta4TlCuO16, in the potential:
group  atoms  Å³/atom  meV/atom
P1        56    15.92       0.0
P-1       56    15.94       0.1
P1        56    15.81       0.6
P1        56    15.85       0.7
P1        56    15.82       0.9
P1        56    15.83       1.5
P1        56    15.84       1.5
P1        56    15.81       1.9
P1        56    15.88       2.0
P1        56    15.82       2.7
P1        56    15.67       3.0
P1        28    16.01       3.2

The lowest of them:
P1; a 9.855, b 10.315, c 10.371, α 69.7, β 64.3, γ 80.9
K 0.743 0.717 0.259
K 0.978 0.456 0.022
Na 0.303 0.455 0.698
Na 0.732 0.043 0.269
Ca 0.694 0.157 0.665
Ca 0.835 0.335 0.805
Ca 0.693 0.657 0.662
Ca 0.837 0.836 0.806
Ca 0.196 0.656 0.165
Ca 0.338 0.834 0.310
Ca 0.196 0.155 0.165
Ca 0.337 0.335 0.306
Ta 0.451 0.900 0.928
Ta 0.078 0.589 0.553
Ta 0.953 0.901 0.418
Ta 0.583 0.591 0.044
Ta 0.957 0.406 0.419
Ta 0.582 0.088 0.049
Ta 0.449 0.403 0.923
Ta 0.074 0.088 0.549
Tl 0.309 0.805 0.693
Tl 0.089 0.057 0.911
Cu 0.379 0.100 0.621
Cu 0.652 0.390 0.350
O 0.771 0.841 0.444
O 0.763 0.652 0.020
O 0.652 0.984 0.902
O 0.048 0.452 0.737
O 0.932 0.729 0.625
O 0.596 0.761 0.848
O 0.875 0.508 0.566
O 0.484 0.039 0.736
O 0.267 0.843 0.949
O 0.261 0.648 0.524
O 0.658 0.486 0.904
O 0.262 0.151 0.519
O 0.435 0.731 0.122
O 0.098 0.763 0.345
O 0.051 0.952 0.735
O 0.477 0.542 0.742
O 0.264 0.346 0.953
O 0.098 0.263 0.348
O 0.152 0.483 0.406
O 0.557 0.947 0.228
O 0.435 0.226 0.126
O 0.879 0.007 0.567
O 0.374 0.005 0.068
O 0.982 0.541 0.237
O 0.769 0.340 0.452
O 0.765 0.148 0.019
O 0.156 0.984 0.405
O 0.548 0.452 0.235
O 0.932 0.227 0.625
O 0.595 0.264 0.847
O 0.379 0.507 0.069
O 0.980 0.042 0.238
K has 4 O at 2.68–2.77 Å; Na has 4 O at 2.31–2.37 Å; Ca has 6 O at 2.27–2.43 Å; Ta has 5 or 6 O at 1.85–2.24 Å, not counting longer bonds; Tl has 4 O at 2.59–3.04 Å; Cu has 2 O at 1.79 Å.

The lowest states of the two searches for KNaCa3Ta4TlCuO15, in the potential:
group  atoms  Å³/atom  meV/atom
P1        26    13.40       0.0
P1        52    13.34       0.5
P1        26    13.24       0.6
P1        26    13.38       1.5
P1        26    13.23       3.6
P1        52    13.71       4.4
P1        52    14.38      31.0
P1        52    14.21      32.4
P1        52    14.46      33.6
P1        52    14.46      35.5
P1        52    14.52      36.1
P1        52    14.53      36.8

The lowest of them:
P1; a 5.645, b 5.650, c 13.016, α 90.1, β 102.4, γ 120.0
K 0.976 0.679 0.272
Na 0.412 0.401 0.427
Ca 0.609 0.490 0.725
Ca 0.547 0.964 0.128
Ca 0.787 0.583 0.987
Ta 0.246 0.315 0.176
Ta 0.318 0.847 0.784
Ta 0.711 0.048 0.373
Ta 0.156 0.772 0.544
Tl 0.059 0.217 0.895
Cu 0.832 0.146 0.652
O 0.500 0.802 0.654
O 0.974 0.141 0.282
O 0.556 0.200 0.857
O 0.999 0.410 0.462
O 0.503 0.677 0.855
O 0.522 0.213 0.282
O 0.034 0.732 0.855
O 0.979 0.535 0.656
O 0.137 0.977 0.098
O 0.870 0.840 0.462
O 0.941 0.345 0.099
O 0.430 0.972 0.462
O 0.451 0.690 0.282
O 0.225 0.054 0.657
O 0.505 0.541 0.098
K has 12 O at 2.62–3.04 Å; Na has 6 O at 2.47–2.51 Å; Ca has 6 O at 2.28–2.52 Å; Ta has 5 or 6 O at 1.86–2.19 Å, not counting longer bonds; Tl has 9 O at 2.71–3.05 Å; Cu has 2 O at 1.92 Å.

The lowest states of the two searches for K2NaCa4Ta4Tl2CuO17, in the potential:
group  atoms  Å³/atom  meV/atom
P1        62    14.20       0.0
P1        62    14.22       1.1
P1        62    14.25       2.8
P1        62    14.14       2.9
P1        62    14.27       3.8
P1        62    14.28       4.4
P1        62    15.28      27.9
P1        62    15.29      28.2
P1        62    15.37      32.2
P1        62    15.63      38.3
P1        62    15.54      38.8
P1        62    15.83      38.8

The lowest of them:
P1; a 5.665, b 9.654, c 16.334, α 99.7, β 91.3, γ 90.1
K 0.316 0.420 0.211
K 0.340 0.248 0.784
K 0.790 0.913 0.210
K 0.829 0.747 0.782
Na 0.343 0.841 0.499
Na 0.796 0.342 0.500
Ca 0.278 0.533 0.635
Ca 0.261 0.122 0.351
Ca 0.831 0.477 0.930
Ca 0.771 0.573 0.137
Ca 0.877 0.036 0.638
Ca 0.853 0.629 0.352
Ca 0.866 0.098 0.858
Ca 0.816 0.227 0.062
Ta 0.324 0.190 0.566
Ta 0.322 0.488 0.427
Ta 0.824 0.392 0.711
Ta 0.304 0.776 0.284
Ta 0.825 0.692 0.566
Ta 0.805 0.988 0.427
Ta 0.344 0.895 0.710
Ta 0.804 0.278 0.284
Tl 0.328 0.617 0.857
Tl 0.307 0.081 0.136
Tl 0.359 0.964 0.933
Tl 0.297 0.706 0.064
Cu 0.825 0.846 0.002
Cu 0.315 0.345 0.991
O 0.030 0.893 0.347
O 0.053 0.297 0.614
O 0.521 0.178 0.254
O 0.356 0.715 0.741
O 0.029 0.282 0.951
O 0.308 0.897 0.204
O 0.109 0.468 0.764
O 0.750 0.019 0.978
O 0.534 0.334 0.635
O 0.283 0.660 0.381
O 0.323 0.065 0.647
O 0.083 0.395 0.345
O 0.017 0.145 0.229
O 0.066 0.963 0.762
O 0.105 0.053 0.499
O 0.340 0.302 0.472
O 0.037 0.551 0.498
O 0.599 0.432 0.359
O 0.627 0.834 0.632
O 0.076 0.653 0.225
O 0.827 0.219 0.749
O 0.898 0.675 0.027
O 0.808 0.376 0.192
O 0.540 0.986 0.798
O 0.602 0.409 0.029
O 0.104 0.796 0.611
O 0.837 0.161 0.382
O 0.836 0.564 0.647
O 0.520 0.928 0.364
O 0.577 0.673 0.249
O 0.647 0.484 0.804
O 0.523 0.581 0.520
O 0.797 0.801 0.472
O 0.621 0.083 0.523
K has 6 to 8 O at 2.55–3.03 Å; Na has 8 O at 2.39–2.81 Å; Ca has 4 to 8 O at 2.19–2.80 Å; Ta has 6 O at 1.88–2.17 Å; Tl has 2 or 3 O at 2.25–2.69 Å; Cu has 2 O at 1.80–1.82 Å.

The lowest states of the two searches for KNaCa5Ta4TlCuO17, in the potential:
group  atoms  Å³/atom  meV/atom
P1        60    14.17       0.0
P1        60    14.53       4.5
P1        60    14.56       6.6
P1        60    14.72       6.6
P1        60    14.01       7.6
P1        60    14.09       8.7
P1        60    14.46       9.1
P1        60    14.59      11.6
P1        60    14.53      11.9
P1        60    13.95      12.2
P1        60    13.97      15.1
P1        60    14.08      17.2

The lowest of them:
P1; a 6.864, b 11.649, c 12.079, α 63.8, β 79.2, γ 87.1
K 0.796 0.648 0.698
K 0.737 0.054 0.229
Na 0.511 0.849 0.808
Na 0.370 0.095 0.629
Ca 0.894 0.505 0.334
Ca 0.459 0.803 0.110
Ca 0.383 0.507 0.334
Ca 0.300 0.630 0.709
Ca 0.345 0.923 0.480
Ca 0.500 0.382 0.940
Ca 0.950 0.792 0.118
Ca 0.722 0.093 0.868
Ca 0.043 0.410 0.624
Ca 0.738 0.593 0.012
Ta 0.215 0.113 0.863
Ta 0.122 0.795 0.361
Ta 0.295 0.093 0.116
Ta 0.016 0.854 0.807
Ta 0.235 0.608 0.003
Ta 0.019 0.344 0.942
Ta 0.609 0.692 0.419
Ta 0.551 0.392 0.615
Tl 0.978 0.189 0.533
Tl 0.118 0.289 0.234
Cu 0.734 0.981 0.557
Cu 0.618 0.229 0.422
O 0.399 0.548 0.505
O 0.777 0.546 0.507
O 0.040 0.195 0.107
O 0.469 0.623 0.875
O 0.039 0.671 0.863
O 0.526 0.010 0.076
O 0.417 0.816 0.330
O 0.252 0.891 0.685
O 0.411 0.577 0.118
O 0.328 0.222 0.929
O 0.754 0.276 0.672
O 0.850 0.813 0.331
O 0.444 0.038 0.825
O 0.838 0.884 0.700
O 0.576 0.069 0.440
O 0.783 0.404 0.991
O 0.987 0.568 0.125
O 0.658 0.666 0.260
O 0.526 0.457 0.732
O 0.544 0.752 0.544
O 0.616 0.375 0.441
O 0.959 0.220 0.882
O 0.211 0.789 0.959
O 0.042 0.033 0.803
O 0.146 0.992 0.041
O 0.423 0.207 0.148
O 0.158 0.980 0.290
O 0.080 0.468 0.774
O 0.191 0.436 0.998
O 0.317 0.273 0.687
O 0.166 0.693 0.269
O 0.112 0.389 0.446
O 0.108 0.740 0.529
O 0.779 0.822 0.958
K has 5 or 8 O at 2.50–3.04 Å; Na has 5 or 6 O at 2.31–2.73 Å; Ca has 5 to 7 O at 2.20–2.77 Å; Ta has 5 or 6 O at 1.83–2.21 Å, not counting any longer bonds; Tl has 2 or 3 O at 2.25–2.57 Å; Cu has 2 O at 1.81–1.85 Å.

The lowest states of the two searches for KNaCa4Ta3Tl2CuO14, in the potential:
group  atoms  Å³/atom  meV/atom
P1        26    15.80       0.0
P1        26    15.42       0.2
P1        52    15.86       0.4
P1        26    15.91       0.8
P1        26    14.86       1.2
P1        26    15.87       1.2
P1        26    14.63       2.3
P1        26    14.58       2.5
P1        52    15.78       2.8
P1        26    14.82       3.3
P1        52    14.88       3.6
P1        52    14.88       3.9

The lowest of them:
P1; a 5.705, b 8.743, c 9.034, α 96.9, β 106.6, γ 103.8
K 0.564 0.608 0.824
Na 0.160 0.390 0.484
Ca 0.720 0.020 0.880
Ca 0.014 0.990 0.302
Ca 0.131 0.096 0.695
Ca 0.014 0.707 0.621
Ta 0.609 0.241 0.557
Ta 0.539 0.848 0.468
Ta 0.285 0.868 0.027
Tl 0.367 0.312 0.139
Tl 0.953 0.584 0.234
Cu 0.001 0.433 0.873
O 0.773 0.767 0.385
O 0.779 0.082 0.468
O 0.761 0.861 0.679
O 0.427 0.314 0.683
O 0.273 0.826 0.243
O 0.867 0.222 0.774
O 0.364 0.003 0.541
O 0.338 0.233 0.364
O 0.297 0.662 0.487
O 0.832 0.434 0.550
O 0.301 0.915 0.824
O 0.638 0.926 0.095
O 0.091 0.653 0.921
O 0.115 0.027 0.050
K has 3 O at 2.55–2.87 Å; Na has 4 O at 2.22–2.31 Å; Ca has 5 to 7 O at 2.22–2.74 Å; Ta has 5 or 6 O at 1.85–2.17 Å; Tl has 2 or 3 O at 2.26–2.55 Å; Cu has 2 O at 1.82–1.83 Å.

The lowest states of the two searches for K2NaCa4Ta3TlCuO14, in the potential:
group  atoms  Å³/atom  meV/atom
P1        26    14.87       0.0
P1        26    14.90       2.8
P1        26    14.99       3.8
P1        52    14.84       4.3
P1        26    14.86       4.5
P1        52    14.89       5.1
P1        26    15.44      31.9
P1        26    15.64      35.2
P1        52    15.53      38.2
P1        26    15.62      38.3
P1        52    15.42      39.7
P1        26    15.36      39.7

The lowest of them:
P1; a 5.731, b 5.812, c 13.396, α 82.4, β 87.8, γ 61.0
K 0.997 0.562 0.343
K 0.049 0.369 0.877
Na 0.373 0.660 0.980
Ca 0.709 0.006 0.010
Ca 0.337 0.861 0.435
Ca 0.364 0.749 0.749
Ca 0.018 0.472 0.601
Ta 0.682 0.150 0.563
Ta 0.317 0.915 0.180
Ta 0.700 0.070 0.787
Tl 0.660 0.207 0.281
Cu 0.979 0.456 0.107
O 0.500 0.932 0.865
O 0.952 0.120 0.679
O 0.067 0.867 0.118
O 0.334 0.216 0.097
O 0.112 0.130 0.283
O 0.954 0.872 0.498
O 0.627 0.694 0.100
O 0.423 0.362 0.679
O 0.596 0.352 0.868
O 0.700 0.453 0.503
O 0.489 0.646 0.294
O 0.371 0.198 0.498
O 0.703 0.841 0.678
O 0.016 0.843 0.868
K has 4 or 5 O at 2.51–3.09 Å; Na has 5 O at 2.30–2.50 Å; Ca has 5 or 6 O at 2.25–2.51 Å; Ta has 5 or 6 O at 1.84–2.17 Å, not counting any longer bonds; Tl has 2 O at 2.28–2.41 Å; Cu has 2 O at 1.81–1.84 Å.
